# A search for the first reaction for S492: V2CrGeF20

Its self-consistent runs, the preliminary ones and those for corrections included. Energies and band edges depend on the cutoff and k-points, and different programs and functionals share no zero
| Program | Functional | Cutoff (eV) | Cell | Å³/atom | k-points | Energy (eV) | Pressure (GPa) | Largest force (eV/Å) |
| --- | --- | --- | --- | --- | --- | --- | --- | --- |
| VASP | r2scan+rvv10 (spin) | 500 | Cr1F6 | 12.479 | 14 | −48.51208 |  | 0.2954 |
| VASP | r2scan+rvv10 | 600 | Cr1F6 | 11.982 | 10 | −48.53382 | 0.057 | 0.0140 |
| VASP | r2scan+rvv10 | 600 | Cr1F6 | 11.982 | 43 | −48.53563 | 0.140 | 0.0165 |
| VASP | r2scan+rvv10 (spin) | 500 | Ge2F8 | 12.204 | 14 | −74.95175 |  | 0.1596 |
| VASP | r2scan+rvv10 | 600 | Ge2F8 | 11.537 | 12 | −74.97482 | −0.029 | 0.0023 |
| VASP | r2scan+rvv10 | 600 | Ge2F8 | 11.537 | 42 | −74.97570 | −0.056 | 0.0019 |
| VASP | r2scan+rvv10 (spin) | 500 | V8F40 | 13.393 | 5 | −380.37592 |  | 0.5050 |
| VASP | r2scan+rvv10 | 600 | V8F40 | 12.885 | 4 | −380.45089 | 0.054 | 0.0057 |
| VASP | r2scan+rvv10 | 600 | V8F40 | 12.885 | 15 | −380.45302 | 0.030 | 0.0037 |
| VASP | r2scan+rvv10 (spin) | 500 | Ge1F4 | 15.865 | 8 | −37.29475 |  | 0.1978 |
| VASP | r2scan+rvv10 | 600 | Ge1F4 | 14.601 | 7 | −37.30975 | −0.040 | 0.0003 |
| VASP | r2scan+rvv10 | 600 | Ge1F4 | 14.601 | 20 | −37.30937 | −0.009 | 0.0012 |
| VASP | r2scan+rvv10 (spin) | 500 | Al10O16 | 9.125 | 8 | −240.58110 |  | 0.3450 |
| VASP | r2scan+rvv10 (spin) | 600 | Al10O16 | 9.067 | 8 | −240.60409 | 0.070 | 0.0062 |
| VASP | r2scan+rvv10 | 500 | Al10O16 | 9.067 | 10 | −240.20854 |  | 0.4591 |
| VASP | r2scan+rvv10 (spin) | 500 | Al10O16 | 9.067 | 10 | −240.61187 |  | 0.0062 |
| VASP | r2scan+rvv10 (spin) | 500 | Al10O16 | 9.067 | 10 | −240.59540 |  | 0.0713 |
| VASP | r2scan+rvv10 (spin) | 500 | Al10O16 | 9.067 | 18 | −240.59589 |  | 0.0715 |
| VASP | r2scan+rvv10 (spin) | 600 | Al10O16 | 9.067 | 24 | −240.60616 | 0.078 | 0.0064 |
| VASP | r2scan+rvv10 (spin) | 500 | Al4O6 | 8.514 | 13 | −95.09788 |  | 0.0292 |
| VASP | r2scan+rvv10 | 600 | Al4O6 | 8.441 | 10 | −95.10422 | 0.030 | 0.0027 |
| VASP | r2scan+rvv10 | 600 | Al4O6 | 8.441 | 32 | −95.10554 | 0.064 | 0.0028 |
| VASP | r2scan+rvv10 (spin) | 500 | Al4O6 | 9.364 | 20 | −94.79500 |  | 0.0631 |
| VASP | r2scan+rvv10 | 600 | Al4O6 | 9.300 | 13 | −94.79479 | 0.026 | 0.0050 |
| VASP | r2scan+rvv10 | 600 | Al4O6 | 9.300 | 69 | −94.79678 | 0.013 | 0.0050 |
| VASP | r2scan+rvv10 (spin) | 500 | Al16O24 | 8.998 | 8 | −379.15759 |  | 0.0680 |
| VASP | r2scan+rvv10 | 600 | Al16O24 | 8.921 | 6 | −379.18509 | −0.020 | 0.0148 |
| VASP | r2scan+rvv10 | 600 | Al16O24 | 8.921 | 18 | −379.18873 | 0.034 | 0.0150 |
| VASP | r2scan+rvv10 (spin) | 500 | Al2F6 | 10.828 | 13 | −61.48663 |  | 0.0070 |
| VASP | r2scan+rvv10 | 600 | Al2F6 | 10.349 | 10 | −61.48807 | 0.080 | 0.0012 |
| VASP | r2scan+rvv10 | 600 | Al2F6 | 10.349 | 40 | −61.48835 | 0.126 | 0.0000 |
| VASP | r2scan+rvv10 (spin) | 500 | Cr2F6 | 11.575 | 13 | −74.85068 |  | 0.0177 |
| VASP | r2scan+rvv10 (spin) | 600 | Cr2F6 | 11.191 | 10 | −74.88554 | 0.050 | 0.0009 |
| VASP | r2scan+rvv10 | 500 | Cr2F6 | 11.191 | 13 | −69.35694 |  | 0.3513 |
| VASP | r2scan+rvv10 (spin) | 500 | Cr2F6 | 11.191 | 13 | −74.86219 |  | 0.0125 |
| VASP | r2scan+rvv10 (spin) | 500 | Cr2F6 | 11.191 | 13 | −74.87863 |  | 0.0300 |
| VASP | r2scan+rvv10 (spin) | 500 | Cr4F12 | 11.191 | 16 | −149.72378 |  | 0.0513 |
| VASP | r2scan+rvv10 (spin) | 500 | Cr4F12 | 11.191 | 8 | −149.74248 |  | 0.0511 |
| VASP | r2scan+rvv10 (spin) | 600 | Cr2F6 | 11.191 | 32 | −74.90257 | −0.342 | 0.0466 |
| VASP | r2scan+rvv10 (spin) | 500 | V4O6F8 | 12.567 | 11 | −170.67625 |  | 0.1139 |
| VASP | r2scan+rvv10 | 600 | V4O6F8 | 11.831 | 6 | −170.78413 | 0.045 | 0.0083 |
| VASP | r2scan+rvv10 | 600 | V4O6F8 | 11.831 | 36 | −170.78327 | 0.066 | 0.0086 |
| VASP | r2scan+rvv10 (spin) | 500 | V4O4F12 | 14.246 | 10 | −177.25611 |  | 1.1562 |
| VASP | r2scan+rvv10 | 600 | V4O4F12 | 12.843 | 7 | −177.52341 | 0.115 | 0.0280 |
| VASP | r2scan+rvv10 | 600 | V4O4F12 | 12.873 | 7 | −177.52534 | −0.057 | 0.0106 |
| VASP | r2scan+rvv10 | 600 | V4O4F12 | 12.873 | 32 | −177.52531 | −0.063 | 0.0107 |
| VASP | r2scan+rvv10 (spin) | 500 | Cr1Al1F6 | 11.271 | 14 | −68.10418 |  | 0.0207 |
| VASP | r2scan+rvv10 (spin) | 600 | Cr1Al1F6 | 10.827 | 10 | −68.13342 | 0.050 | 0.0043 |
| VASP | r2scan+rvv10 | 500 | Cr1Al1F6 | 10.827 | 14 | −64.78337 |  | 0.1269 |
| VASP | r2scan+rvv10 (spin) | 500 | Cr1Al1F6 | 10.827 | 14 | −68.12579 |  | 0.0310 |
| VASP | r2scan+rvv10 (spin) | 500 | Cr2Al2F12 | 10.827 | 20 | −136.25578 |  | 0.0366 |
| VASP | r2scan+rvv10 (spin) | 500 | Cr2Al2F12 | 10.827 | 8 | −136.26176 |  | 0.0359 |
| VASP | r2scan+rvv10 (spin) | 600 | Cr1Al1F6 | 10.827 | 40 | −68.13317 | −0.076 | 0.0056 |
